# Searches of neighbouring compositions: Ce3Tl2Zn2O9

DFT here is VASP in r²SCAN+rVV10. “The potential” is a learned interatomic potential.

The lowest states of the two searches for Ce5Tl4Zn4O16, in the potential:
group  atoms  Å³/atom  meV/atom
P1        29    15.16       0.0
P1        58    15.13       0.2
P1        58    15.12       3.1
P1        29    15.34       8.1
P1        58    15.22      21.6
P1        58    15.44      21.6
P1        58    15.43      55.9
P1        58    16.02      57.7
P1        58    15.57      58.1
P1        58    15.51      61.6
P1        58    15.28      62.7
P1        58    15.28      62.7

The lowest of them:
P1; a 5.800, b 7.302, c 10.554, α 100.4, β 90.0, γ 90.0
Ce 0.730 0.074 0.068
Ce 0.230 0.406 0.300
Ce 0.730 0.192 0.439
Ce 0.230 0.905 0.262
Ce 0.730 0.698 0.443
Tl 0.228 0.784 0.889
Tl 0.728 0.541 0.782
Tl 0.231 0.936 0.620
Tl 0.229 0.392 0.643
Zn 0.952 0.572 0.087
Zn 0.506 0.573 0.087
Zn 0.231 0.214 0.933
Zn 0.731 0.040 0.755
O 0.983 0.162 0.250
O 0.731 0.787 0.645
O 0.978 0.444 0.471
O 0.483 0.444 0.471
O 0.484 0.955 0.439
O 0.983 0.834 0.083
O 0.971 0.057 0.893
O 0.977 0.955 0.438
O 0.473 0.835 0.083
O 0.477 0.162 0.250
O 0.733 0.230 0.648
O 0.230 0.420 0.066
O 0.464 0.639 0.280
O 0.996 0.639 0.280
O 0.490 0.057 0.892
O 0.729 0.378 0.052
Ce has 7 or 8 O at 2.12–2.49 Å; Tl has 2 or 4 O at 2.41–2.50 Å; Zn has 3 or 4 O at 1.86–2.02 Å.

The lowest states of the two searches for Ce5Tl4Zn3O15, in the potential:
group  atoms  Å³/atom  meV/atom
P1        27    15.84       0.0
P1        54    16.22       0.5
P1        27    14.69       0.8
P1        54    16.38       1.2
P1        54    16.29       1.2
P1        27    16.29       1.4
P1        54    15.97       1.8
P1        27    16.59       2.9
P1        27    16.74       5.3
P1        54    16.55       6.3
P1        54    16.58      10.0
P1        54    16.57      11.1

The lowest of them:
P1; a 6.028, b 8.454, c 9.186, α 93.6, β 103.9, γ 107.9
Ce 0.658 0.304 0.070
Ce 0.872 0.441 0.489
Ce 0.027 0.221 0.840
Ce 0.277 0.410 0.269
Ce 0.490 0.509 0.693
Tl 0.155 0.072 0.491
Tl 0.548 0.845 0.429
Tl 0.597 0.736 0.060
Tl 0.164 0.920 0.133
Zn 0.922 0.848 0.728
Zn 0.050 0.592 0.885
Zn 0.474 0.941 0.795
O 0.767 0.658 0.567
O 0.654 0.494 0.252
O 0.804 0.394 0.740
O 0.282 0.200 0.101
O 0.319 0.697 0.799
O 0.119 0.309 0.626
O 0.909 0.277 0.292
O 0.215 0.038 0.786
O 0.829 0.718 0.886
O 0.427 0.411 0.904
O 0.712 0.993 0.676
O 0.471 0.321 0.466
O 0.241 0.573 0.467
O 0.045 0.450 0.050
O 0.739 0.103 0.964
Ce has 6 to 8 O at 2.14–2.60 Å; Tl has 2 to 4 O at 2.31–2.83 Å; Zn has 4 O at 1.92–2.02 Å.

The lowest of them:
P1; a 3.642, b 6.691, c 13.154, α 86.9, β 82.5, γ 74.6
Ce 0.215 0.880 0.727
Ce 0.776 0.996 0.474
Ce 0.434 0.329 0.844
Ce 0.001 0.437 0.595
Tl 0.677 0.754 0.977
Tl 0.175 0.819 0.200
Zn 0.821 0.257 0.094
Zn 0.549 0.559 0.383
Zn 0.242 0.266 0.269
O 0.020 0.250 0.747
O 0.875 0.334 0.951
O 0.313 0.022 0.364
O 0.805 0.795 0.626
O 0.623 0.979 0.819
O 0.677 0.404 0.256
O 0.978 0.659 0.425
O 0.416 0.519 0.684
O 0.260 0.665 0.869
O 0.354 0.156 0.130
O 0.594 0.347 0.496
O 0.195 0.073 0.569
Ce has 7 or 8 O at 2.20–2.62 Å; Tl has 3 or 4 O at 2.35–3.00 Å; Zn has 3 or 4 O at 1.92–2.05 Å.

The lowest states of the two searches for Ce4Tl2Zn2O11, in the potential:
group  atoms  Å³/atom  meV/atom
Cm        38    15.36       0.0
Cm        19    14.96       4.5
Pm        19    14.97       7.2
Cm        19    15.03      11.1
P1        38    14.70      12.2
Pm        19    15.13      13.3
Cm        38    16.10      13.4
P-1       38    14.90      13.7
Pm        38    15.12      13.9
Pm        19    15.46      13.9
Cm        19    15.38      13.9
P-1       38    14.89      14.2

The lowest of them:
Cm; a 30.175, b 3.658, c 11.031, α 90.0, β 106.5, γ 90.0
Ce 2a 0.534 0.000 0.896
Ce 2a 0.963 0.000 0.591
Ce 2a 0.594 0.500 0.694
Ce 2a 0.900 0.500 0.797
Ce 2a 0.539 0.000 0.397
Ce 2a 0.966 0.000 0.092
Ce 2a 0.600 0.500 0.192
Ce 2a 0.906 0.500 0.290
Tl 2a 0.831 0.000 0.471
Tl 2a 0.765 0.500 0.587
Tl 2a 0.821 0.000 0.929
Tl 2a 0.675 0.000 0.969
Zn 2a 0.675 0.000 0.390
Zn 2a 0.733 0.500 0.244
Zn 2a 0.675 0.000 0.673
Zn 2a 0.806 0.000 0.170
O 2a 0.531 0.500 0.768
O 2a 0.604 0.000 0.579
O 2a 0.965 0.500 0.718
O 2a 0.598 0.000 0.821
O 2a 0.828 0.500 0.222
O 2a 0.901 0.000 0.413
O 2a 0.534 0.500 0.517
O 2a 0.895 0.000 0.665
O 2a 0.679 0.500 0.305
O 2a 0.747 0.000 0.209
O 2a 0.969 0.500 0.471
O 2a 0.538 0.500 0.271
O 2a 0.606 0.000 0.077
O 2a 0.972 0.500 0.221
O 2a 0.606 0.000 0.324
O 2a 0.826 0.500 0.793
O 2a 0.901 0.000 0.920
O 2a 0.535 0.500 0.021
O 2a 0.904 0.000 0.170
O 2a 0.671 0.500 0.754
O 2a 0.712 0.000 0.562
O 2a 0.968 0.500 0.968
Ce has 7 or 8 O at 2.22–2.52 Å; Tl has 2 or 3 O at 2.37–2.91 Å (uncounted ones from 2.97); Zn has 3 or 4 O at 1.89–2.09 Å.

The lowest states of the two searches for Ce6Tl4Zn3O17, in the potential:
group  atoms  Å³/atom  meV/atom
P1        30    15.91       0.0
P1        30    15.93       2.2
P1        30    15.84       2.2
P1        30    16.30       2.6
P1        30    15.85       3.6
P1        30    15.83       4.8
P1        30    15.98      15.7
P1        30    15.65      18.2
P1        60    15.57      22.6
P1        60    15.76      22.9
P1        30    15.99      23.7
P1        60    15.70      27.2

The lowest of them:
P1; a 6.370, b 8.553, c 9.616, α 68.5, β 80.0, γ 80.6
Ce 0.651 0.977 0.083
Ce 0.046 0.240 0.829
Ce 0.942 0.532 0.375
Ce 0.280 0.126 0.474
Ce 0.156 0.939 0.220
Ce 0.599 0.270 0.673
Tl 0.925 0.621 0.978
Tl 0.869 0.847 0.607
Tl 0.407 0.819 0.834
Tl 0.421 0.399 0.994
Zn 0.777 0.214 0.279
Zn 0.485 0.535 0.291
Zn 0.329 0.642 0.572
O 0.101 0.702 0.435
O 0.445 0.773 0.167
O 0.963 0.294 0.574
O 0.737 0.389 0.809
O 0.279 0.428 0.744
O 0.597 0.195 0.473
O 0.248 0.408 0.314
O 0.268 0.850 0.615
O 0.882 0.140 0.096
O 0.590 0.536 0.481
O 0.317 0.115 0.712
O 0.780 0.457 0.213
O 0.449 0.037 0.279
O 0.016 0.066 0.381
O 0.793 0.056 0.845
O 0.326 0.107 0.998
O 0.932 0.785 0.170
Ce has 6 or 7 O at 2.16–2.54 Å; Tl has 2 or 3 O at 2.30–2.70 Å; Zn has 4 O at 1.93–2.06 Å.

The lowest states of the two searches for Ce3Tl2Zn3O10, in the potential:
group  atoms  Å³/atom  meV/atom
Pm        18    14.87       0.0
Pm        36    15.34       3.3
P1        18    15.21       4.3
P1        36    15.21       4.4
Pm        18    15.42       4.4
Pm        36    15.58       4.7
Pm        18    15.17       4.8
Pm        18    15.17       4.8
P1        18    15.98       7.8
Pm        36    14.66       8.8
Pm        36    14.93      14.6
P1        18    15.61      19.4

The lowest of them:
Pm; a 6.491, b 3.578, c 11.557, α 90.0, β 94.2, γ 90.0
Ce 1a 0.310 0.000 0.338
Ce 1b 0.813 0.500 0.285
Ce 1b 0.179 0.500 0.611
Tl 1b 0.778 0.500 0.793
Tl 1a 0.951 0.000 0.020
Zn 1b 0.450 0.500 0.064
Zn 1a 0.325 0.000 0.836
Zn 1a 0.687 0.000 0.546
O 1b 0.403 0.500 0.771
O 1a 0.373 0.000 0.540
O 1a 0.371 0.000 0.002
O 1b 0.806 0.500 0.582
O 1b 0.422 0.500 0.243
O 1b 0.127 0.500 0.408
O 1a 0.673 0.000 0.371
O 1a 0.083 0.000 0.708
O 1b 0.750 0.500 0.105
O 1a 0.011 0.000 0.235
Ce has 7 O at 2.10–2.55 Å; Tl has 4 O at 2.43–2.89 Å; Zn has 4 O at 1.92–2.10 Å.
